# Phonons of VN in DFT: Ba5VSe4N2

Calculated with VASP (r²SCAN+rVV10) and phonopy.

## The displacements

| Run | Atom | Displacement (Å) | Energy above the undisplaced cell (meV) | Restoring force over displacement (eV/Å²) | Electronic steps |
| --- | --- | --- | --- | --- | --- |
| 1 | N 1 | 0.0000 −0.0103 0.0172 | 3.64 | 18.315 | 17 |
| 2 | V 28 | 0.0000 −0.0103 0.0172 | 6.08 | 30.471 | 17 |
| 3 | N 1 | 0.0000 0.0103 −0.0172 | 3.66 | 18.408 | 17 |
| 4 | V 28 | 0.0000 0.0103 −0.0172 | 6.09 | 30.433 | 17 |

## The run that the report quotes

```
DAV:  11    -0.747075043436E+03   -0.14975E-03   -0.22649E-03 25976   0.307E-01    0.132E-01
DAV:  12    -0.747074886366E+03    0.15707E-03   -0.84216E-04 26040   0.225E-01    0.868E-02
DAV:  13    -0.747074817205E+03    0.69160E-04   -0.11167E-03 25320   0.184E-01    0.253E-02
DAV:  14    -0.747074834601E+03   -0.17395E-04   -0.20995E-04 23824   0.761E-02    0.186E-02
DAV:  15    -0.747074837694E+03   -0.30929E-05   -0.80225E-05 21672   0.533E-02    0.972E-03
DAV:  16    -0.747074838318E+03   -0.62398E-06   -0.26835E-05 12504   0.284E-02    0.552E-03
DAV:  17    -0.747074839363E+03   -0.10459E-05   -0.13458E-05 12216   0.211E-02
   1 F= -.74707484E+03 E0= -.74706142E+03  d E =-.268465E-01
```

```
  FREE ENERGIE OF THE ION-ELECTRON SYSTEM (eV)
  ---------------------------------------------------
  free  energy   TOTEN  =      -747.07483936 eV

  energy  without entropy=     -747.04799282  energy(sigma->0) =     -747.06141609
 POSITION                                       TOTAL-FORCE (eV/Angst)
 -----------------------------------------------------------------------------------
     -0.00000    -14.14820      1.31527        -0.000000      0.054533     -0.047279
     -0.00000    -14.14820      3.94581         0.000000      0.002407      0.001999
     -0.00000    -14.14820      6.57635         0.000000      0.003066     -0.004163
     -1.36141     -7.07410      1.31527        -0.002391     -0.001774     -0.002417
     -1.36141     -7.07410      3.94581         0.000386      0.001673      0.002813
     -1.36141     -7.07410      6.57635        -0.000075      0.000446     -0.000721
      1.36141     -7.07410      1.31527         0.002391     -0.001774     -0.002417
      1.36141     -7.07410      3.94581        -0.000386      0.001673      0.002813
      1.36141     -7.07410      6.57635         0.000075      0.000446     -0.000721
     -1.36141    -11.79017      1.31527         0.017492      0.006724     -0.033064
     -1.36141    -11.79017      3.94581         0.001869      0.000368      0.002351
     -1.36141    -11.79016      6.57635        -0.003047      0.000047      0.001892
      1.36141    -11.79017      1.31527        -0.017492      0.006724     -0.033064
      1.36141    -11.79017      3.94581        -0.001869      0.000368      0.002351
      1.36141    -11.79016      6.57635         0.003047      0.000047      0.001892
      0.00000     -4.71607      1.31527         0.000000      0.000180     -0.000474
     -0.00000     -4.71607      3.94581         0.000000     -0.001722     -0.001526
     -0.00000     -4.71607      6.57635         0.000000      0.003855     -0.026628
     -2.72282     -9.43213      1.31527        -0.000500     -0.000680     -0.000152
     -2.72282     -9.43213      3.94581         0.001984      0.001435     -0.000522
     -2.72282     -9.43213      6.57635         0.033483      0.036976     -0.047197
     -0.00000     -9.43213      1.31527         0.000000      0.002790      0.003316
      0.00000     -9.43213      3.94581         0.000000     -0.000030      0.004130
     -0.00000     -9.43213      6.57635         0.000000      0.000941     -0.000676
      2.72282     -9.43213      1.31527         0.000500     -0.000680     -0.000152
      2.72282     -9.43213      3.94581        -0.001984      0.001435     -0.000522
      2.72282     -9.43213      6.57635        -0.033483      0.036976     -0.047197
     -0.00000    -17.28198      7.87445        -0.000000     -0.273215      0.545956
     -0.00000    -12.57618      2.63054         0.000000     -0.003102     -0.087608
      0.00000    -12.57618      5.26108         0.000000      0.001037     -0.005319
     -1.36141     -5.50208      0.00000         0.003262     -0.001866      0.001811
     -1.36141     -5.50208      2.63054        -0.003791     -0.000544     -0.009685
     -1.36141     -5.50208      5.26108         0.000131      0.001035     -0.009347
      1.36141     -5.50208      0.00000        -0.003262     -0.001866      0.001811
      1.36141     -5.50208      2.63054         0.003791     -0.000544     -0.009685
      1.36141     -5.50208      5.26108        -0.000131      0.001035     -0.009347
     -1.36141    -10.21814      0.00000        -0.012374      0.024392      0.001682
     -1.36141    -10.21814      2.63054        -0.002046     -0.003092     -0.008817
     -1.36141    -10.21814      5.26108         0.007844     -0.004806     -0.014153
      1.36141    -10.21814      0.00000         0.012374      0.024392      0.001682
      1.36141    -10.21814      2.63054         0.002046     -0.003092     -0.008817
      1.36141    -10.21814      5.26108        -0.007844     -0.004806     -0.014153
     -0.00000     -3.14404      0.00000         0.000000      0.005119      0.004362
     -0.00000     -3.14404      2.63054         0.000000     -0.000500     -0.004285
      0.00000     -3.14404      5.26108        -0.000000     -0.001557     -0.093288
     -2.72282     -7.86011      0.00000        -0.017009      0.023021      0.001784
     -2.72282     -7.86011      2.63054        -0.010611      0.006696     -0.014576
     -2.72282     -7.86011      5.26108         0.003223      0.011021     -0.015267
     -0.00000     -7.86011      0.00000        -0.000000      0.005169      0.004378
     -0.00000     -7.86011      2.63054         0.000000     -0.000940     -0.002349
      0.00000     -7.86011      5.26108         0.000000     -0.000172     -0.003377
      2.72282     -7.86011      0.00000         0.017009      0.023021      0.001784
      2.72282     -7.86011      2.63054         0.010611      0.006696     -0.014576
      2.72282     -7.86011      5.26108        -0.003223      0.011021     -0.015267
 -----------------------------------------------------------------------------------
    total drift:                                0.075698     -0.001873      0.001966
```

## Frequencies at the wave vectors that the supercell holds, in THz

(−0.333, 0.000, 0.000): 7.71 7.71 13.36 15.96 15.96 20.60

(−0.111, 0.000, 0.333): 8.01 9.06 12.38 17.23 17.64 19.72

(0.222, 0.000, 0.333): 8.92 10.36 12.60 17.40 18.14 19.52

(0.444, −0.333, 0.333): 10.69 11.48 13.54 16.69 19.08 19.95

(0.000, −0.333, −0.333): 10.87 11.19 12.88 16.30 18.91 18.94

(0.333, 0.333, 0.333): 11.60 11.84 12.39 18.29 19.06 19.46
